# A search for the whole electrode reaction for F1-1: Ba12Zr2Ti2Si3Ge3Pb2O36

Its self-consistent runs, the preliminary ones and those for corrections included. Energies and band edges depend on the cutoff and k-points, and different programs and functionals share no zero
| Program | Functional | Cutoff (eV) | Cell | Å³/atom | k-points | Energy (eV) | Pressure (GPa) | Largest force (eV/Å) |
| --- | --- | --- | --- | --- | --- | --- | --- | --- |
| VASP | r2scan+rvv10 (spin) | 500 | Ba4Ge8O20 | 12.333 | 7 | −405.92536 |  | 0.2115 |
| VASP | r2scan+rvv10 | 600 | Ba4Ge8O20 | 12.179 | 6 | −406.00955 | −0.090 | 0.0362 |
| VASP | r2scan+rvv10 | 600 | Ba4Ge8O20 | 12.179 | 20 | −406.02058 | −0.094 | 0.0367 |
| VASP | r2scan+rvv10 (spin) | 500 | Ba8Si4O16 | 16.029 | 6 | −438.99417 |  | 0.0820 |
| VASP | r2scan+rvv10 | 600 | Ba8Si4O16 | 15.754 | 5 | −439.03793 | −0.018 | 0.0126 |
| VASP | r2scan+rvv10 | 600 | Ba8Si4O16 | 15.754 | 16 | −439.04045 | 0.002 | 0.0135 |
| VASP | r2scan+rvv10 (spin) | 500 | Ba1Ti1O3 | 13.040 | 16 | −77.00725 |  | 0.0569 |
| VASP | r2scan+rvv10 | 600 | Ba1Ti1O3 | 12.866 | 12 | −77.02328 | 0.108 | 0.0233 |
| VASP | r2scan+rvv10 | 600 | Ba1Ti1O3 | 12.866 | 58 | −77.02735 | 0.085 | 0.0378 |
| VASP | r2scan+rvv10 (spin) | 500 | Ba2Zr1Pb1O6 | 15.325 | 4 | −197.50011 |  | 0.0809 |
| VASP | r2scan+rvv10 | 600 | Ba2Zr1Pb1O6 | 15.136 | 4 | −197.52845 | 0.072 | 0.0059 |
| VASP | r2scan+rvv10 | 600 | Ba2Zr1Pb1O6 | 15.136 | 10 | −197.53703 | 0.057 | 0.0057 |
| VASP | r2scan+rvv10 (spin) | 500 | Ba4Ti2Si4O16 | 14.713 | 7 | −353.01723 |  | 0.1326 |
| VASP | r2scan+rvv10 | 600 | Ba4Ti2Si4O16 | 14.485 | 5 | −353.08670 | 0.007 | 0.0347 |
| VASP | r2scan+rvv10 | 600 | Ba4Ti2Si4O16 | 14.485 | 12 | −353.08763 | −0.016 | 0.0356 |
| VASP | r2scan+rvv10 (spin) | 500 | Ba4Ge4O12 | 17.052 | 8 | −282.76297 |  | 0.2383 |
| VASP | r2scan+rvv10 | 600 | Ba4Ge4O12 | 16.795 | 6 | −282.80753 | −0.051 | 0.0197 |
| VASP | r2scan+rvv10 | 600 | Ba4Ge4O12 | 16.795 | 22 | −282.80870 | −0.107 | 0.0203 |
| VASP | r2scan+rvv10 (spin) | 500 | Ba2Pb2O6 | 15.855 | 8 | −220.21707 |  | 0.0173 |
| VASP | r2scan+rvv10 | 600 | Ba2Pb2O6 | 15.652 | 8 | −220.22724 | 0.029 | 0.0036 |
| VASP | r2scan+rvv10 | 600 | Ba2Pb2O6 | 15.652 | 27 | −220.23679 | 0.024 | 0.0059 |
| VASP | r2scan+rvv10 (spin) | 500 | Ba6Si6O18 | 17.164 | 6 | −418.35463 |  | 0.1394 |
| VASP | r2scan+rvv10 | 600 | Ba6Si6O18 | 16.892 | 4 | −418.39605 | −0.021 | 0.0044 |
| VASP | r2scan+rvv10 | 600 | Ba6Si6O18 | 16.892 | 17 | −418.39730 | −0.021 | 0.0044 |
| VASP | r2scan+rvv10 (spin) | 500 | Ba3Zr2Pb1O9 | 15.170 | 6 | −284.82889 |  | 0.2131 |
| VASP | r2scan+rvv10 | 600 | Ba3Zr2Pb1O9 | 15.007 | 6 | −284.88534 | 0.060 | 0.0119 |
| VASP | r2scan+rvv10 | 600 | Ba3Zr2Pb1O9 | 15.007 | 17 | −284.89422 | 0.045 | 0.0168 |
| VASP | r2scan+rvv10 (spin) | 500 | Ba8Ge4 | 38.996 | 6 | −280.43178 |  | 0.0677 |
| VASP | r2scan+rvv10 | 600 | Ba8Ge4 | 38.117 | 6 | −280.48026 | 0.006 | 0.0061 |
| VASP | r2scan+rvv10 | 600 | Ba8Ge4 | 38.117 | 16 | −280.52486 | −0.029 | 0.0262 |
| VASP | r2scan+rvv10 (spin) | 500 | Li2O1 | 7.961 | 16 | −19.90133 |  | 0.0000 |
| VASP | r2scan+rvv10 | 600 | Li2O1 | 7.968 | 10 | −19.90801 | 0.002 | 0.0000 |
| VASP | r2scan+rvv10 | 600 | Li2O1 | 7.968 | 35 | −19.90823 | 0.003 | 0.0000 |
| VASP | r2scan+rvv10 (spin) | 500 | Zr6Si4 | 18.814 | 8 | −190.04142 |  | 0.0336 |
| VASP | r2scan+rvv10 (spin) | 600 | Zr6Si4 | 18.616 | 12 | −190.29696 | 0.126 | 0.0135 |
| VASP | r2scan+rvv10 (spin) | 600 | Zr6Si4 | 18.617 | 12 | −190.29696 | 0.127 | 0.0136 |
| VASP | r2scan+rvv10 | 500 | Zr6Si4 | 18.616 | 27 | −190.20780 |  | 0.0804 |
| VASP | r2scan+rvv10 (spin) | 500 | Zr6Si4 | 18.616 | 27 | −190.20780 |  | 0.0805 |
| VASP | r2scan+rvv10 (spin) | 500 | Zr6Si4 | 18.616 | 27 | −190.20779 |  | 0.0805 |
| VASP | r2scan+rvv10 (spin) | 600 | Zr6Si4 | 18.616 | 36 | −190.34562 | 0.092 | 0.0790 |
| VASP | r2scan+rvv10 (spin) | 600 | Zr6Si4 | 18.616 | 36 | −190.34562 | 0.089 | 0.0790 |
| VASP | r2scan+rvv10 (spin) | 500 | Ba3Pb1O1 | 32.910 | 6 | −151.56734 |  | 0.0000 |
| VASP | r2scan+rvv10 | 600 | Ba3Pb1O1 | 32.494 | 8 | −151.58905 | −0.008 | 0.0000 |
| VASP | r2scan+rvv10 | 600 | Ba3Pb1O1 | 32.494 | 20 | −151.62021 | −0.001 | 0.0000 |
| VASP | r2scan+rvv10 (spin) | 500 | Zr4Ti6Si8 | 16.309 | 10 | −273.78903 |  | 0.0430 |
| VASP | r2scan+rvv10 | 600 | Zr4Ti6Si8 | 16.136 | 14 | −274.04244 | 0.012 | 0.0049 |
| VASP | r2scan+rvv10 (spin) | 500 | Zr4Ti6Si8 | 16.136 | 32 | −273.85484 |  | 0.0451 |
| VASP | r2scan+rvv10 | 500 | Zr4Ti6Si8 | 16.136 | 32 | −273.85484 |  | 0.0446 |
| VASP | r2scan+rvv10 | 600 | Zr4Ti6Si8 | 16.136 | 52 | −274.03028 | −0.003 | 0.0371 |
| VASP | r2scan+rvv10 (spin) | 500 | Zr6Ti4Si6 | 17.547 | 9 | −272.15857 |  | 0.1809 |
| VASP | r2scan+rvv10 (spin) | 600 | Zr6Ti4Si6 | 17.409 | 9 | −272.38432 | 0.010 | 0.0024 |
| VASP | r2scan+rvv10 | 500 | Zr6Ti4Si6 | 17.409 | 16 | −272.20347 |  | 0.0614 |
| VASP | r2scan+rvv10 (spin) | 500 | Zr6Ti4Si6 | 17.409 | 16 | −272.20346 |  | 0.0563 |
| VASP | r2scan+rvv10 (spin) | 500 | Zr6Ti4Si6 | 17.409 | 16 | −272.20348 |  | 0.0603 |
| VASP | r2scan+rvv10 (spin) | 500 | Zr6Ti4Si6 | 17.409 | 16 | −272.20346 |  | 0.0592 |
| VASP | r2scan+rvv10 (spin) | 500 | Zr6Ti4Si6 | 17.409 | 16 | −272.20332 |  | 0.0855 |
| VASP | r2scan+rvv10 (spin) | 600 | Zr6Ti4Si6 | 17.409 | 25 | −272.43384 | −0.033 | 0.0149 |
| VASP | r2scan+rvv10 (spin) | 600 | Zr6Ti4Si6 | 17.409 | 25 | −272.43384 | −0.032 | 0.0142 |
